# Ordering by a cluster expansion and Monte Carlo: Ti2Si3Se9O

DFT here is VASP in r²SCAN+rVV10.

## The cells

The lattice of Ti2Si3Se9O (F3), in its primitive cell (Å, degrees and fractional coordinates), with the shared sites' fillings O 0.1, Se 0.9
Cm; a 3.464, b 7.295, c 14.402, α 96.0, β 90.0, γ 103.7
Si 0.395 0.791 0.940
Ti 0.804 0.608 0.120
Si 0.400 0.801 0.519
O/Se 0.122 0.243 0.707
O/Se 0.599 0.198 0.295
Si 0.531 0.062 0.738
Ti 0.214 0.428 0.294
O/Se 0.988 0.976 0.481
O/Se 0.533 0.066 0.892
O/Se 0.185 0.371 0.107
O/Se 0.432 0.863 0.091
O/Se 0.799 0.599 0.903
O/Se 0.848 0.695 0.277
O/Se 0.384 0.768 0.673
O/Se 0.255 0.511 0.462

The last line of VASP's OSZICAR on the fine mesh, in eV for the primitive cell
F3-1, 15 atoms: 1 F= -.20404376E+03 E0= -.20404376E+03  d E =-.171232E-17
O2, 45 atoms: 1 F= -.61181730E+03 E0= -.61181685E+03  d E =-.897517E-03
O3, 30 atoms: 1 F= -.40769887E+03 E0= -.40769887E+03  d E =-.305439E-19
O4, 30 atoms: 1 F= -.40746487E+03 E0= -.40746487E+03  d E =-.323763E-20
O5, 30 atoms: 1 F= -.40743546E+03 E0= -.40743546E+03  d E =-.438970E-13
O6, 30 atoms: 1 F= -.40731597E+03 E0= -.40731597E+03  d E =-.110244E-19
O7, 30 atoms: 1 F= -.40714333E+03 E0= -.40714333E+03  d E =-.484119E-11
O8, 30 atoms: 1 F= -.40697078E+03 E0= -.40697078E+03  d E =-.478198E-14
O9, 30 atoms: 1 F= -.40689020E+03 E0= -.40689020E+03  d E =-.164325E-16
O10, 30 atoms: 1 F= -.40673538E+03 E0= -.40673537E+03  d E =-.325971E-05
O11, 15 atoms: 1 F= -.20335849E+03 E0= -.20335849E+03  d E =-.908854E-13
O12, 30 atoms: 1 F= -.40664143E+03 E0= -.40664143E+03  d E =-.219839E-07
O13, 30 atoms: 1 F= -.40653190E+03 E0= -.40653190E+03  d E =-.369185E-11
O14, 15 atoms: 1 F= -.20316661E+03 E0= -.20316661E+03  d E =-.347968E-11
O15, 15 atoms: 1 F= -.20277246E+03 E0= -.20277246E+03  d E =-.162585E-18
O16, 15 atoms: 1 F= -.20273490E+03 E0= -.20273333E+03  d E =-.313889E-02
O17, 15 atoms: 1 F= -.20186878E+03 E0= -.20186356E+03  d E =-.104341E-01
O18, 15 atoms: 1 F= -.20172898E+03 E0= -.20172265E+03  d E =-.126550E-01

Orderings in DFT, in meV per atom from the lowest. Those without an earlier name are named O with their rank
| Ordering | Atoms | Space group | Volume (Å³/atom) | Gap in r²SCAN+rVV10 (eV) | DFT | Predicted with it left out |
| --- | --- | --- | --- | --- | --- | --- |
| F3-1 | 15 | Cm | 24.14 | 0.362 | 0.00 | −3.30 |
| O2 | 45 | P1 | 23.93 | 0.322 | 6.99 | 9.22 |
| O3 | 30 | P1 | 23.99 | 0.380 | 12.95 | 13.36 |
| O4 | 30 | P1 | 24.58 | 0.405 | 20.76 | 26.64 |
| O5 | 30 | P1 | 24.00 | 0.356 | 21.74 | 28.89 |
| O6 | 30 | P1 | 24.00 | 0.387 | 25.72 | 20.47 |
| O7 | 30 | P1 | 23.97 | 0.531 | 31.47 | 30.97 |
| O8 | 30 | P1 | 24.14 | 0.344 | 37.22 | 38.02 |
| O9 | 30 | P1 | 24.08 | 0.372 | 39.91 | 38.70 |
| O10 | 30 | P1 | 23.63 | 0.152 | 45.07 | 30.69 |
| O11 | 15 | Cm | 24.48 | 0.805 | 45.68 | 52.39 |
| O12 | 30 | P1 | 23.89 | 0.202 | 48.20 | 42.05 |
| O13 | 30 | P1 | 23.98 | 0.268 | 51.85 | 47.99 |
| O14 | 15 | Cm | 23.94 | 0.425 | 58.48 | 50.97 |
| O15 | 15 | Cm | 24.52 | 0.429 | 84.75 | 90.05 |
| O16 | 15 | Cm | 23.87 | 0.131 | 87.36 | 87.26 |
| O17 | 15 | Cm | 23.77 | 0.000 | 145.35 | 151.39 |
| O18 | 15 | P1 | 23.90 | 0.000 | 154.74 | 154.42 |

## The lowest new orderings as DFT relaxed them

O3: a 7.086, b 7.370, c 14.265, α 95.5, β 90.0, γ 103.8
Si 0.195 0.784 0.946
Ti 0.410 0.622 0.119
Si 0.201 0.809 0.524
Se 0.048 0.237 0.719
Se 0.301 0.201 0.300
Si 0.265 0.062 0.746
Ti 0.108 0.431 0.295
Se 0.495 0.991 0.485
Se 0.265 0.076 0.907
Se 0.096 0.382 0.104
Se 0.220 0.877 0.102
Se 0.393 0.585 0.899
Se 0.430 0.705 0.282
Se 0.190 0.762 0.683
Se 0.127 0.506 0.468
Si 0.698 0.788 0.917
Ti 0.901 0.621 0.118
Si 0.704 0.823 0.536
Se 0.571 0.238 0.721
Se 0.799 0.199 0.297
Si 0.756 0.025 0.736
Ti 0.609 0.434 0.300
Se 0.997 0.990 0.484
O 0.736 0.936 0.838
Se 0.595 0.377 0.107
Se 0.723 0.892 0.072
Se 0.899 0.581 0.901
Se 0.922 0.705 0.282
O 0.711 0.851 0.653
Se 0.629 0.518 0.481
Energy 12.95 meV per atom.

O4: a 3.564, b 14.649, c 15.292, α 111.4, β 96.8, γ 89.9
Si 0.465 0.071 0.927
Ti 0.560 0.757 0.123
Si 0.267 0.843 0.528
Se 0.378 0.277 0.759
Se 0.652 0.049 0.309
Si 0.885 0.380 0.773
Ti 0.151 0.934 0.306
Se 0.740 0.737 0.473
O 0.938 0.466 0.880
Se 0.053 0.870 0.112
Se 0.047 0.613 0.095
Se 0.944 0.150 0.887
Se 0.642 0.794 0.286
O 0.328 0.880 0.647
Se 0.241 0.972 0.484
Si 0.967 0.583 0.940
Ti 0.054 0.249 0.110
Si 0.762 0.359 0.526
Se 0.859 0.715 0.700
Se 0.140 0.541 0.287
Si 0.368 0.820 0.719
Ti 0.640 0.427 0.284
Se 0.246 0.251 0.492
Se 0.463 0.908 0.878
Se 0.544 0.358 0.092
Se 0.543 0.108 0.086
Se 0.449 0.665 0.905
Se 0.135 0.287 0.274
Se 0.838 0.469 0.679
Se 0.728 0.473 0.459
Energy 20.76 meV per atom.

O5: a 7.042, b 7.362, c 14.340, α 94.8, β 90.0, γ 103.5
Si 0.193 0.779 0.952
Ti 0.393 0.628 0.111
Si 0.203 0.815 0.527
Se 0.052 0.243 0.727
Se 0.304 0.205 0.291
Si 0.264 0.061 0.757
Ti 0.110 0.437 0.292
Se 0.496 0.998 0.484
Se 0.267 0.076 0.920
Se 0.093 0.367 0.106
O 0.193 0.773 0.066
Se 0.403 0.597 0.899
Se 0.425 0.716 0.272
Se 0.192 0.768 0.687
Se 0.130 0.515 0.468
Si 0.702 0.809 0.930
Ti 0.921 0.626 0.110
Si 0.703 0.814 0.520
Se 0.566 0.243 0.727
Se 0.802 0.206 0.295
Si 0.759 0.041 0.754
Ti 0.611 0.440 0.287
Se 1.000 0.997 0.484
O 0.745 0.981 0.863
Se 0.599 0.393 0.101
Se 0.723 0.900 0.082
Se 0.895 0.595 0.900
Se 0.932 0.715 0.271
Se 0.690 0.755 0.674
Se 0.629 0.515 0.460
Energy 21.74 meV per atom.

O6: a 7.087, b 7.338, c 14.346, α 96.0, β 90.1, γ 103.9
Si 0.193 0.772 0.941
Ti 0.407 0.618 0.119
Si 0.206 0.826 0.536
Se 0.046 0.240 0.720
Se 0.297 0.198 0.297
Si 0.261 0.052 0.729
Ti 0.109 0.433 0.299
Se 0.498 0.993 0.484
Se 0.258 0.053 0.889
Se 0.095 0.376 0.106
Se 0.219 0.876 0.096
Se 0.401 0.583 0.899
Se 0.428 0.704 0.281
O 0.215 0.863 0.654
Se 0.131 0.520 0.480
Si 0.700 0.800 0.929
Ti 0.903 0.617 0.118
Si 0.703 0.811 0.522
Se 0.570 0.238 0.721
Se 0.804 0.197 0.297
Si 0.759 0.038 0.756
Ti 0.608 0.427 0.292
Se 0.997 0.993 0.484
O 0.744 0.977 0.865
Se 0.593 0.373 0.103
Se 0.722 0.890 0.084
Se 0.890 0.581 0.901
Se 0.925 0.704 0.281
Se 0.688 0.749 0.675
Se 0.628 0.506 0.464
Energy 25.72 meV per atom.

O7: a 7.042, b 7.264, c 14.583, α 83.8, β 90.0, γ 75.9
Si 0.200 0.208 0.924
Ti 0.911 0.376 0.118
Si 0.197 0.214 0.507
Se 0.073 0.772 0.721
Se 0.811 0.782 0.303
Si 0.764 0.943 0.749
Ti 0.119 0.526 0.315
Se 0.998 0.012 0.486
Se 0.768 0.918 0.906
Se 0.094 0.622 0.111
Se 0.225 0.102 0.076
Se 0.893 0.417 0.903
Se 0.928 0.274 0.278
Se 0.178 0.286 0.657
O 0.147 0.411 0.436
Si 0.696 0.211 0.947
Ti 0.402 0.377 0.118
Si 0.702 0.193 0.528
Se 0.542 0.772 0.718
Se 0.298 0.784 0.301
Si 0.253 0.992 0.742
Ti 0.610 0.559 0.298
Se 0.496 0.014 0.485
O 0.240 0.053 0.849
Se 0.595 0.621 0.108
Se 0.722 0.114 0.100
Se 0.398 0.421 0.904
Se 0.436 0.275 0.278
Se 0.689 0.245 0.684
Se 0.625 0.498 0.473
Energy 31.47 meV per atom.

O8: a 7.060, b 7.300, c 14.532, α 95.3, β 90.0, γ 103.7
Si 0.196 0.798 0.948
Ti 0.411 0.625 0.118
Si 0.200 0.799 0.524
Se 0.045 0.239 0.717
O 0.324 0.290 0.292
Si 0.262 0.061 0.745
Ti 0.128 0.415 0.291
Se 0.493 0.985 0.484
Se 0.266 0.087 0.903
Se 0.098 0.381 0.105
Se 0.218 0.885 0.102
Se 0.399 0.600 0.905
Se 0.432 0.712 0.277
Se 0.189 0.759 0.681
Se 0.127 0.495 0.465
Si 0.703 0.809 0.929
Ti 0.903 0.624 0.122
Si 0.699 0.799 0.520
Se 0.568 0.240 0.719
Se 0.803 0.195 0.292
Si 0.757 0.035 0.752
Ti 0.583 0.414 0.290
Se 0.996 0.982 0.482
O 0.743 0.978 0.860
Se 0.594 0.376 0.104
Se 0.725 0.899 0.081
Se 0.900 0.597 0.902
Se 0.921 0.692 0.280
Se 0.686 0.745 0.673
Se 0.625 0.495 0.461
Energy 37.22 meV per atom.

O9: a 7.041, b 7.504, c 14.577, α 87.1, β 104.0, γ 76.7
Si 0.660 0.228 0.935
Ti 0.974 0.392 0.113
Si 0.475 0.169 0.532
Se 0.413 0.744 0.712
Se 0.953 0.795 0.301
Si 0.145 0.929 0.754
Ti 0.261 0.568 0.301
Se 0.236 0.008 0.478
Se 0.223 0.939 0.920
Se 0.143 0.648 0.109
O 0.220 0.247 0.065
Se 0.340 0.424 0.895
Se 0.067 0.301 0.277
O 0.545 0.126 0.650
Se 0.375 0.471 0.482
Si 0.165 0.235 0.949
Ti 0.442 0.392 0.113
Si 0.968 0.182 0.523
Se 0.924 0.745 0.712
Se 0.453 0.797 0.299
Si 0.627 0.937 0.724
Ti 0.756 0.567 0.293
Se 0.740 0.008 0.479
Se 0.700 0.954 0.883
Se 0.647 0.621 0.102
Se 0.760 0.134 0.092
Se 0.842 0.425 0.895
Se 0.558 0.300 0.277
Se 0.041 0.222 0.684
Se 0.865 0.482 0.469
Energy 39.91 meV per atom.

O10: a 6.954, b 7.266, c 14.883, α 83.2, β 76.5, γ 76.3
Si 0.744 0.177 0.927
Ti 0.847 0.367 0.119
Si 0.970 0.201 0.521
Se 0.718 0.751 0.710
Se 0.650 0.812 0.297
Si 0.397 0.932 0.738
Ti 0.961 0.571 0.293
Se 0.754 0.021 0.481
Se 0.318 0.899 0.897
Se 0.047 0.612 0.106
Se 0.175 0.101 0.099
Se 0.451 0.387 0.903
Se 0.785 0.293 0.280
Se 0.850 0.252 0.675
Se 0.893 0.502 0.463
Si 0.227 0.189 0.946
Ti 0.353 0.364 0.120
Si 0.411 0.204 0.524
Se 0.198 0.761 0.698
Se 0.150 0.811 0.298
Si 0.888 0.958 0.745
Ti 0.460 0.573 0.296
O 0.222 0.117 0.504
O 0.822 0.006 0.856
Se 0.542 0.615 0.107
Se 0.689 0.088 0.079
Se 0.949 0.394 0.905
Se 0.292 0.287 0.281
Se 0.350 0.237 0.683
Se 0.388 0.508 0.469
Energy 45.07 meV per atom.

O11: a 3.556, b 7.283, c 14.836, α 99.5, β 90.0, γ 104.1
Si 0.625 0.245 0.059
Ti 0.205 0.406 0.878
Si 0.599 0.194 0.492
Se 0.889 0.773 0.284
Se 0.382 0.761 0.684
Si 0.488 0.970 0.263
Ti 0.763 0.524 0.683
Se 0.002 0.002 0.515
Se 0.485 0.963 0.108
Se 0.826 0.648 0.885
Se 0.572 0.141 0.906
Se 0.229 0.454 0.097
Se 0.136 0.269 0.723
Se 0.638 0.271 0.346
O 0.699 0.396 0.563
Energy 45.68 meV per atom.

O12: a 6.965, b 7.287, c 14.622, α 94.9, β 89.9, γ 104.2
Si 0.769 0.200 0.058
Ti 0.090 0.379 0.886
Si 0.801 0.205 0.474
Se 0.959 0.759 0.286
Se 0.201 0.815 0.709
Si 0.249 0.966 0.250
Ti 0.892 0.573 0.707
Se 0.002 0.020 0.517
O 0.267 0.025 0.143
Se 0.895 0.619 0.896
Se 0.767 0.116 0.905
Se 0.097 0.402 0.092
Se 0.072 0.296 0.725
Se 0.816 0.243 0.318
Se 0.874 0.509 0.534
Si 0.326 0.192 0.073
Ti 0.583 0.368 0.874
Si 0.300 0.206 0.478
Se 0.434 0.760 0.285
Se 0.703 0.812 0.707
Si 0.743 0.938 0.257
Ti 0.388 0.575 0.708
Se 0.504 0.020 0.516
Se 0.747 0.911 0.100
Se 0.406 0.622 0.897
Se 0.272 0.104 0.921
O 0.572 0.288 0.085
Se 0.568 0.296 0.716
Se 0.320 0.260 0.326
Se 0.373 0.510 0.538
Energy 48.20 meV per atom.

O13: a 6.978, b 7.341, c 14.583, α 97.2, β 90.7, γ 103.7
Si 0.191 0.787 0.941
Ti 0.405 0.609 0.122
Si 0.213 0.815 0.523
O 0.028 0.144 0.720
Se 0.307 0.193 0.298
Si 0.231 0.067 0.741
Ti 0.114 0.427 0.294
Se 0.503 0.994 0.480
Se 0.235 0.079 0.901
Se 0.092 0.365 0.106
Se 0.220 0.871 0.097
Se 0.384 0.576 0.900
Se 0.432 0.702 0.282
Se 0.200 0.766 0.677
Se 0.138 0.509 0.464
Si 0.693 0.772 0.933
Ti 0.903 0.611 0.124
Si 0.716 0.831 0.531
Se 0.553 0.256 0.708
Se 0.803 0.193 0.297
Si 0.784 0.057 0.722
Ti 0.614 0.431 0.300
Se 0.013 0.005 0.488
Se 0.717 0.044 0.874
Se 0.594 0.364 0.108
Se 0.720 0.870 0.088
Se 0.896 0.573 0.895
Se 0.931 0.705 0.283
O 0.723 0.869 0.647
Se 0.643 0.523 0.477
Energy 51.85 meV per atom.

O14: a 3.508, b 7.463, c 14.159, α 94.5, β 90.0, γ 103.6
Si 0.615 0.225 0.052
Ti 0.193 0.383 0.895
Si 0.593 0.183 0.476
Se 0.873 0.743 0.284
Se 0.397 0.789 0.702
Si 0.467 0.929 0.248
Ti 0.782 0.559 0.708
Se 0.004 0.006 0.520
Se 0.468 0.930 0.084
Se 0.818 0.633 0.895
O 0.620 0.236 0.937
Se 0.207 0.411 0.106
Se 0.146 0.288 0.732
Se 0.612 0.221 0.315
Se 0.743 0.481 0.531
Energy 58.48 meV per atom.

O15: a 3.507, b 7.325, c 14.775, α 93.4, β 90.0, γ 103.8
Si 0.619 0.233 0.053
Ti 0.204 0.405 0.868
Si 0.606 0.208 0.484
Se 0.883 0.761 0.303
Se 0.398 0.794 0.719
Si 0.479 0.954 0.270
Ti 0.780 0.557 0.717
Se 0.012 0.021 0.522
Se 0.479 0.954 0.114
O 0.764 0.524 0.856
Se 0.567 0.130 0.906
Se 0.223 0.443 0.081
Se 0.140 0.277 0.718
Se 0.630 0.253 0.330
Se 0.753 0.506 0.544
Energy 84.75 meV per atom.

O16: a 3.471, b 7.326, c 14.559, α 95.3, β 90.0, γ 103.7
Si 0.606 0.206 0.057
Ti 0.204 0.403 0.876
Si 0.603 0.203 0.482
Se 0.872 0.737 0.300
O 0.365 0.727 0.701
Si 0.466 0.926 0.264
Ti 0.810 0.618 0.705
Se 0.012 0.021 0.526
Se 0.461 0.917 0.105
Se 0.828 0.652 0.890
Se 0.570 0.136 0.902
Se 0.207 0.409 0.099
Se 0.162 0.322 0.719
Se 0.617 0.230 0.325
Se 0.756 0.510 0.533
Energy 87.36 meV per atom.

O17: a 3.399, b 7.324, c 14.773, α 94.6, β 90.0, γ 103.4
Si 0.587 0.171 0.057
Ti 0.184 0.364 0.879
Si 0.607 0.208 0.476
O 0.945 0.886 0.286
Se 0.407 0.810 0.706
Si 0.480 0.954 0.267
Ti 0.786 0.569 0.709
Se 0.011 0.017 0.514
Se 0.447 0.889 0.112
Se 0.809 0.615 0.893
Se 0.549 0.095 0.906
Se 0.191 0.379 0.095
Se 0.147 0.291 0.720
Se 0.633 0.260 0.325
Se 0.755 0.507 0.537
Energy 145.35 meV per atom.

O18: a 3.435, b 7.320, c 14.726, α 94.9, β 89.8, γ 103.6
Si 0.617 0.219 0.047
Ti 0.187 0.373 0.884
Si 0.613 0.217 0.482
Se 0.881 0.758 0.303
Se 0.414 0.822 0.711
Si 0.477 0.949 0.266
Ti 0.793 0.582 0.714
Se 0.021 0.033 0.524
Se 0.465 0.942 0.111
Se 0.813 0.625 0.903
Se 0.552 0.106 0.898
O 0.152 0.310 0.050
Se 0.157 0.309 0.723
Se 0.631 0.253 0.327
Se 0.765 0.520 0.540
Energy 154.74 meV per atom.

## Every temperature

Canonical Monte Carlo (mchammer), cooling 16 boxes of 12×6×2 cells with 1440 shared sites, for about 406 kept sweeps at each temperature. Energies are from the lowest ordering in DFT, and ± is the standard error over the boxes. Vibrations are left out. The random limit has 61.39 meV per atom (± 2.82 over refits, for its height over the lowest ordering's fitted energy), and an entropy of 0.2167 k per atom, from which the rest is integrated. Its error grows on cooling, and can take it below zero
| T (K) | Energy (meV/atom) | Heat capacity (k per shared site) | Entropy (k/atom) | Free energy (meV/atom) |
| --- | --- | --- | --- | --- |
| 40000 | 58.08 ± 0.05 | 0.001 ± 0.000 | 0.2162 | −687.29 |
| 16000 | 53.38 ± 0.04 | 0.009 ± 0.000 | 0.2139 | −241.48 |
| 9000 | 47.11 ± 0.05 | 0.029 ± 0.001 | 0.2075 | −113.85 |
| 6000 | 39.43 ± 0.04 | 0.065 ± 0.002 | 0.1952 | −61.47 |
| 4000 | 27.90 ± 0.04 | 0.142 ± 0.002 | 0.1673 | −29.76 |
| 3787 | 26.05 ± 0.03 | 0.157 ± 0.002 | 0.1618 | −26.74 |
| 3642 | 24.74 ± 0.02 | 0.167 ± 0.002 | 0.1577 | −24.74 |
| 3496 | 23.32 ± 0.03 | 0.171 ± 0.002 | 0.1530 | −22.79 |
| 3350 | 21.91 ± 0.02 | 0.178 ± 0.002 | 0.1483 | −20.89 |
| 3205 | 20.40 ± 0.02 | 0.182 ± 0.003 | 0.1429 | −19.07 |
| 3000 | 18.21 ± 0.02 | 0.191 ± 0.003 | 0.1347 | −16.62 |
| 2913 | 17.25 ± 0.02 | 0.190 ± 0.002 | 0.1309 | −15.62 |
| 2768 | 15.65 ± 0.01 | 0.193 ± 0.002 | 0.1244 | −14.03 |
| 2622 | 14.03 ± 0.02 | 0.192 ± 0.002 | 0.1174 | −12.50 |
| 2476 | 12.45 ± 0.01 | 0.191 ± 0.003 | 0.1102 | −11.07 |
| 2400 | 11.62 ± 0.02 | 0.186 ± 0.002 | 0.1063 | −10.36 |
| 2331 | 10.87 ± 0.02 | 0.177 ± 0.003 | 0.1026 | −9.74 |
| 2000 | 7.67 ± 0.02 | 0.145 ± 0.003 | 0.0854 | −7.04 |
| 1700 | 5.35 ± 0.03 | 0.118 ± 0.002 | 0.0707 | −5.01 |
| 1450 | 3.78 ± 0.02 | 0.091 ± 0.003 | 0.0591 | −3.60 |
| 1200 | 2.51 ± 0.02 | 0.085 ± 0.003 | 0.0478 | −2.44 |
| 1050 | 1.87 ± 0.02 | 0.082 ± 0.003 | 0.0412 | −1.86 |
| 900 | 1.14 ± 0.02 | 0.073 ± 0.004 | 0.0325 | −1.38 |
| 780 | 0.60 ± 0.02 | 0.073 ± 0.004 | 0.0249 | −1.08 |
| 680 | 0.18 ± 0.02 | 0.076 ± 0.007 | 0.0183 | −0.89 |
| 600 | −0.16 ± 0.02 | 0.050 ± 0.006 | 0.0121 | −0.79 |
| 520 | −0.39 ± 0.02 | 0.033 ± 0.003 | 0.0073 | −0.72 |
| 450 | −0.53 ± 0.02 | 0.022 ± 0.004 | 0.0039 | −0.68 |
| 390 | −0.63 ± 0.01 | 0.003 ± 0.002 | 0.0011 | −0.67 |
| 340 | −0.65 ± 0.00 | 0.000 ± 0.000 | 0.0007 | −0.67 |
| 300 | −0.65 ± 0.00 | 0.000 ± 0.000 | 0.0007 | −0.66 |
| 260 | −0.65 ± 0.00 | 0.000 ± 0.000 | 0.0007 | −0.66 |
| 225 | −0.65 ± 0.00 | 0.000 ± 0.000 | 0.0007 | −0.66 |
| 195 | −0.65 ± 0.00 | 0.000 ± 0.000 | 0.0007 | −0.66 |
| 170 | −0.65 ± 0.00 | 0.000 ± 0.000 | 0.0007 | −0.66 |
| 145 | −0.65 ± 0.00 | 0.000 ± 0.000 | 0.0007 | −0.65 |
| 125 | −0.65 ± 0.00 | 0.000 ± 0.000 | 0.0007 | −0.65 |
| 105 | −0.65 ± 0.00 | 0.000 ± 0.000 | 0.0007 | −0.65 |
| 90 | −0.65 ± 0.00 | 0.000 ± 0.000 | 0.0007 | −0.65 |
| 75 | −0.65 ± 0.00 | 0.000 ± 0.000 | 0.0007 | −0.65 |
| 62 | −0.65 ± 0.00 | 0.000 ± 0.000 | 0.0007 | −0.65 |
| 50 | −0.65 ± 0.00 | 0.000 ± 0.000 | 0.0007 | −0.65 |
| 40 | −0.65 ± 0.00 | 0.000 ± 0.000 | 0.0007 | −0.65 |

Order of O/Se in those boxes. α is the Warren–Cowley parameter of a shell, with its number of neighbours: negative where unlike neighbours are commoner than by chance. The strongest wave's share of the occupations' variance, and the correlation beyond a quarter of the box along each axis (a root mean square), are near 0 without long-range order. Both leave out the order that comes from each element's preference for kinds of site, which the next table has, so they are also 0 in a crystal that is fully ordered in that way
| T (K) | α at 3.66 Å (11.4) | α at 4.19 Å (0.2) | α at 4.83 Å (1.2) | α at 5.04 Å (3.4) | α at 5.41 Å (0.6) | Strongest wave | Far along a | Far along b | Far along c |
| --- | --- | --- | --- | --- | --- | --- | --- | --- | --- |
| 40000 | 0.003 | 0.012 | −0.048 | −0.011 | 0.029 | 0.027 | 0.03 | 0.03 | 0.03 |
| 16000 | 0.006 | 0.055 | −0.106 | −0.027 | 0.092 | 0.027 | 0.03 | 0.03 | 0.03 |
| 9000 | 0.014 | 0.112 | −0.190 | −0.045 | 0.178 | 0.027 | 0.03 | 0.03 | 0.03 |
| 6000 | 0.025 | 0.216 | −0.276 | −0.065 | 0.298 | 0.028 | 0.03 | 0.03 | 0.03 |
| 4000 | 0.047 | 0.429 | −0.431 | −0.081 | 0.507 | 0.029 | 0.03 | 0.03 | 0.03 |
| 3787 | 0.051 | 0.455 | −0.461 | −0.084 | 0.539 | 0.028 | 0.03 | 0.03 | 0.03 |
| 3642 | 0.054 | 0.484 | −0.481 | −0.084 | 0.564 | 0.028 | 0.03 | 0.03 | 0.03 |
| 3496 | 0.056 | 0.518 | −0.502 | −0.085 | 0.594 | 0.028 | 0.03 | 0.03 | 0.03 |
| 3350 | 0.060 | 0.545 | −0.522 | −0.087 | 0.620 | 0.028 | 0.03 | 0.03 | 0.03 |
| 3205 | 0.063 | 0.579 | −0.548 | −0.087 | 0.651 | 0.027 | 0.03 | 0.03 | 0.03 |
| 3000 | 0.068 | 0.627 | −0.587 | −0.088 | 0.694 | 0.026 | 0.03 | 0.03 | 0.03 |
| 2913 | 0.070 | 0.652 | −0.602 | −0.089 | 0.715 | 0.026 | 0.03 | 0.03 | 0.03 |
| 2768 | 0.074 | 0.689 | −0.629 | −0.090 | 0.748 | 0.025 | 0.03 | 0.03 | 0.03 |
| 2622 | 0.078 | 0.729 | −0.659 | −0.091 | 0.782 | 0.024 | 0.03 | 0.03 | 0.03 |
| 2476 | 0.081 | 0.770 | −0.689 | −0.092 | 0.816 | 0.023 | 0.03 | 0.03 | 0.03 |
| 2400 | 0.083 | 0.787 | −0.702 | −0.094 | 0.832 | 0.023 | 0.03 | 0.03 | 0.03 |
| 2331 | 0.085 | 0.807 | −0.717 | −0.094 | 0.848 | 0.022 | 0.03 | 0.03 | 0.03 |
| 2000 | 0.092 | 0.887 | −0.774 | −0.104 | 0.914 | 0.020 | 0.02 | 0.02 | 0.03 |
| 1700 | 0.098 | 0.949 | −0.815 | −0.117 | 0.961 | 0.017 | 0.02 | 0.02 | 0.02 |
| 1450 | 0.102 | 0.979 | −0.838 | −0.138 | 0.985 | 0.014 | 0.02 | 0.02 | 0.02 |
| 1200 | 0.107 | 0.994 | −0.847 | −0.171 | 0.996 | 0.011 | 0.01 | 0.02 | 0.02 |
| 1050 | 0.109 | 0.998 | −0.850 | −0.192 | 0.998 | 0.009 | 0.01 | 0.01 | 0.01 |
| 900 | 0.113 | 1.000 | −0.851 | −0.223 | 1.000 | 0.007 | 0.01 | 0.01 | 0.01 |
| 780 | 0.116 | 1.000 | −0.852 | −0.247 | 1.000 | 0.004 | 0.01 | 0.01 | 0.01 |
| 680 | 0.118 | 1.000 | −0.852 | −0.267 | 1.000 | 0.003 | 0.00 | 0.00 | 0.00 |
| 600 | 0.120 | 1.000 | −0.852 | −0.284 | 1.000 | 0.001 | 0.00 | 0.00 | 0.00 |
| 520 | 0.121 | 1.000 | −0.852 | −0.295 | 1.000 | 0.001 | 0.00 | 0.00 | 0.00 |
| 450 | 0.122 | 1.000 | −0.852 | −0.302 | 1.000 | 0.000 | 0.00 | 0.00 | 0.00 |
| 390 | 0.123 | 1.000 | −0.852 | −0.307 | 1.000 | 0.000 | 0.00 | 0.00 | 0.00 |
| 340 | 0.123 | 1.000 | −0.852 | −0.307 | 1.000 | 0.000 | 0.00 | 0.00 | 0.00 |
| 300 | 0.123 | 1.000 | −0.852 | −0.307 | 1.000 | 0.000 | 0.00 | 0.00 | 0.00 |
| 260 | 0.123 | 1.000 | −0.852 | −0.307 | 1.000 | 0.000 | 0.00 | 0.00 | 0.00 |
| 225 | 0.123 | 1.000 | −0.852 | −0.307 | 1.000 | 0.000 | 0.00 | 0.00 | 0.00 |
| 195 | 0.123 | 1.000 | −0.852 | −0.307 | 1.000 | 0.000 | 0.00 | 0.00 | 0.00 |
| 170 | 0.123 | 1.000 | −0.852 | −0.307 | 1.000 | 0.000 | 0.00 | 0.00 | 0.00 |
| 145 | 0.123 | 1.000 | −0.852 | −0.307 | 1.000 | 0.000 | 0.00 | 0.00 | 0.00 |
| 125 | 0.123 | 1.000 | −0.852 | −0.307 | 1.000 | 0.000 | 0.00 | 0.00 | 0.00 |
| 105 | 0.123 | 1.000 | −0.852 | −0.307 | 1.000 | 0.000 | 0.00 | 0.00 | 0.00 |
| 90 | 0.123 | 1.000 | −0.852 | −0.307 | 1.000 | 0.000 | 0.00 | 0.00 | 0.00 |
| 75 | 0.123 | 1.000 | −0.852 | −0.307 | 1.000 | 0.000 | 0.00 | 0.00 | 0.00 |
| 62 | 0.123 | 1.000 | −0.852 | −0.307 | 1.000 | 0.000 | 0.00 | 0.00 | 0.00 |
| 50 | 0.123 | 1.000 | −0.852 | −0.307 | 1.000 | 0.000 | 0.00 | 0.00 | 0.00 |
| 40 | 0.123 | 1.000 | −0.852 | −0.307 | 1.000 | 0.000 | 0.00 | 0.00 | 0.00 |

The three sizes side by side, as 6×2×2 / 6×6×2 / 12×6×2 cells, with about 2667 / 1692 / 406 kept sweeps at each temperature. A larger box whose energy stays above a smaller one's may have fallen out of equilibrium, and its entropy is then too high
| T (K) | Energy (meV/atom) | Heat capacity (k per shared site) | Strongest wave of O/Se |
| --- | --- | --- | --- |
| 40000 | 58.27 / 58.12 / 58.08 | 0.00 / 0.00 / 0.00 | 0.12 / 0.05 / 0.03 |
| 16000 | 53.32 / 53.37 / 53.38 | 0.01 / 0.01 / 0.01 | 0.13 / 0.05 / 0.03 |
| 9000 | 47.09 / 47.16 / 47.11 | 0.03 / 0.03 / 0.03 | 0.13 / 0.05 / 0.03 |
| 6000 | 39.43 / 39.48 / 39.43 | 0.07 / 0.07 / 0.06 | 0.13 / 0.05 / 0.03 |
| 4000 | 27.81 / 27.87 / 27.90 | 0.15 / 0.15 / 0.14 | 0.12 / 0.05 / 0.03 |
| 3787 | 25.88 / 26.02 / 26.05 | 0.16 / 0.15 / 0.16 | 0.12 / 0.05 / 0.03 |
| 3642 | 24.56 / 24.66 / 24.74 | 0.16 / 0.16 / 0.17 | 0.12 / 0.05 / 0.03 |
| 3496 | 23.21 / 23.27 / 23.32 | 0.17 / 0.17 / 0.17 | 0.11 / 0.05 / 0.03 |
| 3350 | 21.69 / 21.86 / 21.91 | 0.18 / 0.18 / 0.18 | 0.11 / 0.05 / 0.03 |
| 3205 | 20.23 / 20.36 / 20.40 | 0.18 / 0.18 / 0.18 | 0.11 / 0.05 / 0.03 |
| 3000 | 18.07 / 18.20 / 18.21 | 0.19 / 0.19 / 0.19 | 0.11 / 0.05 / 0.03 |
| 2913 | 17.06 / 17.18 / 17.25 | 0.19 / 0.19 / 0.19 | 0.11 / 0.05 / 0.03 |
| 2768 | 15.51 / 15.56 / 15.65 | 0.20 / 0.19 / 0.19 | 0.10 / 0.04 / 0.03 |
| 2622 | 13.79 / 13.99 / 14.03 | 0.19 / 0.19 / 0.19 | 0.10 / 0.04 / 0.02 |
| 2476 | 12.26 / 12.37 / 12.45 | 0.19 / 0.19 / 0.19 | 0.09 / 0.04 / 0.02 |
| 2400 | 11.33 / 11.56 / 11.62 | 0.19 / 0.18 / 0.19 | 0.09 / 0.04 / 0.02 |
| 2331 | 10.63 / 10.85 / 10.87 | 0.18 / 0.18 / 0.18 | 0.09 / 0.04 / 0.02 |
| 2000 | 7.48 / 7.64 / 7.67 | 0.15 / 0.15 / 0.14 | 0.08 / 0.03 / 0.02 |
| 1700 | 5.11 / 5.29 / 5.35 | 0.12 / 0.12 / 0.12 | 0.06 / 0.03 / 0.02 |
| 1450 | 3.66 / 3.77 / 3.78 | 0.10 / 0.09 / 0.09 | 0.05 / 0.02 / 0.01 |
| 1200 | 2.37 / 2.48 / 2.51 | 0.08 / 0.08 / 0.08 | 0.04 / 0.02 / 0.01 |
| 1050 | 1.69 / 1.81 / 1.87 | 0.08 / 0.08 / 0.08 | 0.03 / 0.02 / 0.01 |
| 900 | 0.92 / 1.10 / 1.14 | 0.08 / 0.08 / 0.07 | 0.02 / 0.01 / 0.01 |
| 780 | 0.27 / 0.56 / 0.60 | 0.09 / 0.08 / 0.07 | 0.01 / 0.01 / 0.00 |
| 680 | −0.14 / 0.06 / 0.18 | 0.07 / 0.07 / 0.08 | 0.00 / 0.00 / 0.00 |
| 600 | −0.47 / −0.22 / −0.16 | 0.04 / 0.06 / 0.05 | 0.00 / 0.00 / 0.00 |
| 520 | −0.57 / −0.53 / −0.39 | 0.02 / 0.03 / 0.03 | 0.00 / 0.00 / 0.00 |
| 450 | −0.63 / −0.59 / −0.53 | 0.01 / 0.02 / 0.02 | 0.00 / 0.00 / 0.00 |
| 390 | −0.64 / −0.63 / −0.63 | 0.00 / 0.01 / 0.00 | 0.00 / 0.00 / 0.00 |
| 340 | −0.65 / −0.65 / −0.65 | 0.00 / 0.00 / 0.00 | 0.00 / 0.00 / 0.00 |
| 300 | −0.65 / −0.65 / −0.65 | 0.00 / 0.00 / 0.00 | 0.00 / 0.00 / 0.00 |
| 260 | −0.65 / −0.65 / −0.65 | 0.00 / 0.00 / 0.00 | 0.00 / 0.00 / 0.00 |
| 225 | −0.65 / −0.65 / −0.65 | 0.00 / 0.00 / 0.00 | 0.00 / 0.00 / 0.00 |
| 195 | −0.65 / −0.65 / −0.65 | 0.00 / 0.00 / 0.00 | 0.00 / 0.00 / 0.00 |
| 170 | −0.65 / −0.65 / −0.65 | 0.00 / 0.00 / 0.00 | 0.00 / 0.00 / 0.00 |
| 145 | −0.65 / −0.65 / −0.65 | 0.00 / 0.00 / 0.00 | 0.00 / 0.00 / 0.00 |
| 125 | −0.65 / −0.65 / −0.65 | 0.00 / 0.00 / 0.00 | 0.00 / 0.00 / 0.00 |
| 105 | −0.65 / −0.65 / −0.65 | 0.00 / 0.00 / 0.00 | 0.00 / 0.00 / 0.00 |
| 90 | −0.65 / −0.65 / −0.65 | 0.00 / 0.00 / 0.00 | 0.00 / 0.00 / 0.00 |
| 75 | −0.65 / −0.65 / −0.65 | 0.00 / 0.00 / 0.00 | 0.00 / 0.00 / 0.00 |
| 62 | −0.65 / −0.65 / −0.65 | 0.00 / 0.00 / 0.00 | 0.00 / 0.00 / 0.00 |
| 50 | −0.65 / −0.65 / −0.65 | 0.00 / 0.00 / 0.00 | 0.00 / 0.00 / 0.00 |
| 40 | −0.65 / −0.65 / −0.65 | 0.00 / 0.00 / 0.00 | 0.00 / 0.00 / 0.00 |
